# Excerpts of the magnetic runs: In2Ni3Si3 (part 1 of 5)

The nominal charges in In2Ni3Si3 are In +3, Ni +2 and Si -4.

Starting structure, polymorph S10, from a relaxation in r²SCAN+rVV10 that didn't meet its tolerances
atoms  volume (Å³ an atom)
64     15.099

Our DFT code, linear response in r²SCAN+U, polymorph S10, in a first state, with U in = Ni 4.0 eV, cell repeated 1×1×1
Crystal: 64 atoms, lattice volume = 966.352 Å³
Ni (atom 24 and its equivalents): n₀ = 9.0075, χ₀ = -0.3128 eV⁻¹, χ = -0.0727 eV⁻¹, U = 10.556 eV
Ni (atom 25 and its equivalents): n₀ = 9.0078, χ₀ = -0.3112 eV⁻¹, χ = -0.0728 eV⁻¹, U = 10.518 eV
Ni (atom 26 and its equivalents): n₀ = 9.0070, χ₀ = -0.3061 eV⁻¹, χ = -0.0729 eV⁻¹, U = 10.447 eV
Ni (atom 27 and its equivalents): n₀ = 9.0116, χ₀ = -0.3376 eV⁻¹, χ = -0.0762 eV⁻¹, U = 10.180 eV
Ni (atom 28 and its equivalents): n₀ = 9.0480, χ₀ = -0.3113 eV⁻¹, χ = -0.0738 eV⁻¹, U = 10.328 eV
Ni (atom 29 and its equivalents): n₀ = 9.0477, χ₀ = -0.3112 eV⁻¹, χ = -0.0736 eV⁻¹, U = 10.368 eV
Ni (atom 30 and its equivalents): n₀ = 9.0121, χ₀ = -0.3304 eV⁻¹, χ = -0.0744 eV⁻¹, U = 10.419 eV
Ni (atom 31 and its equivalents): n₀ = 9.0085, χ₀ = -0.3325 eV⁻¹, χ = -0.0752 eV⁻¹, U = 10.286 eV
(the other sites' lines are left out, though they count in each element's mean)

Our DFT code, linear response in r²SCAN+U, polymorph S10, in the lowest state of the search below, with U in = Ni 10.31 eV, cell repeated 1×1×1
Crystal: 64 atoms, lattice volume = 966.352 Å³
Ni (atom 24 and its equivalents): n₀ = 9.1804, χ₀ = -0.2210 eV⁻¹, χ = -0.0604 eV⁻¹, U = 12.025 eV
Ni (atom 25 and its equivalents): n₀ = 9.1924, χ₀ = -0.2081 eV⁻¹, χ = -0.0585 eV⁻¹, U = 12.276 eV
Ni (atom 26 and its equivalents): n₀ = 9.1696, χ₀ = -0.1981 eV⁻¹, χ = -0.0597 eV⁻¹, U = 11.699 eV
Ni (atom 27 and its equivalents): n₀ = 9.1851, χ₀ = -0.2091 eV⁻¹, χ = -0.0613 eV⁻¹, U = 11.528 eV
Ni (atom 28 and its equivalents): n₀ = 8.7358, χ₀ = -0.0705 eV⁻¹, χ = -0.0357 eV⁻¹, U = 13.850 eV
Ni (atom 29 and its equivalents): n₀ = 8.7370, χ₀ = -0.0730 eV⁻¹, χ = -0.0362 eV⁻¹, U = 13.933 eV
Ni (atom 30 and its equivalents): n₀ = 9.1957, χ₀ = -0.2100 eV⁻¹, χ = -0.0587 eV⁻¹, U = 12.285 eV
Ni (atom 31 and its equivalents): n₀ = 8.7339, χ₀ = -0.0869 eV⁻¹, χ = -0.0426 eV⁻¹, U = 11.971 eV
(the other sites' lines are left out, though they count in each element's mean)



Occupation-matrix control in r²SCAN+U, polymorph S10, Ni with 8 electrons on many of the cell's many Ni ions, over which the whole cell's energy is shared, while the others start as they last ended: 12 of 12 starts converged (the shell has 10 high-spin fillings), and the lowest 10 are listed
start                               above lowest (eV an ion)  gap (eV)  moments (μB)
↑ z2 xz yz x2-y2 xy, ↓ yz x2-y2 xy  0.0000                    0.00      Ni |m| 0.00 to 0.97
↑ z2 xz yz x2-y2 xy, ↓ z2 x2-y2 xy  0.0032                    0.00      Si |m| 0.00 to 0.14 Ni |m| 0.77 to 0.96
↑ z2 xz yz x2-y2 xy, ↓ z2 xz x2-y2  0.0040                    0.00      Si |m| 0.00 to 0.14 Ni |m| 0.77 to 0.96
↑ z2 xz yz x2-y2 xy, ↓ xz yz x2-y2  0.0041                    0.00      Si |m| 0.00 to 0.12 Ni |m| 0.02 to 0.96
↑ z2 xz yz x2-y2, ↓ z2 xz yz x2-y2  0.0080                    0.00      Ni |m| 0.01 to 0.97
↑ z2 xz yz x2-y2 xy, ↓ xz x2-y2 xy  0.0090                    0.00      Si |m| 0.00 to 0.14 Ni |m| 0.77 to 0.96
↑ z2 xz yz x2-y2 xy, ↓ z2 yz x2-y2  0.0095                    0.00      Si |m| 0.00 to 0.15 Ni |m| 0.77 to 0.97
↑ z2 xz yz x2-y2 xy, ↓ xz yz xy     0.0115                    0.00      Si |m| 0.00 to 0.10 Ni |m| 0.01 to 0.97
↑ z2 xz yz x2-y2 xy, ↓ z2 yz xy     0.0129                    0.00      Si |m| 0.00 to 0.15 Ni |m| 0.76 to 0.97
↑ z2 xz yz x2-y2 xy, ↓ z2 xz yz     0.0169                    0.00      Si |m| 0.00 to 0.11 Ni |m| 0.77 to 0.97

Occupation-matrix control in r²SCAN+U, polymorph S10, Ni with 9 electrons on seven of the cell's many Ni ions, over which the whole cell's energy is shared, while the others start as they last ended: 5 of 5 starts converged (the shell has 5 high-spin fillings), and the lowest 5 are listed
start                                  above lowest (eV an ion)  gap (eV)  moments (μB)
↑ z2 xz yz x2-y2 xy, ↓ xz yz x2-y2 xy  0.0000                    0.00      Ni |m| 0.00 to 0.98
↑ z2 xz yz x2-y2 xy, ↓ z2 xz yz x2-y2  0.0002                    0.00      Ni |m| 0.00 to 0.98
↑ z2 xz yz x2-y2 xy, ↓ z2 yz x2-y2 xy  0.0186                    0.00      Ni |m| 0.00 to 0.96
↑ z2 xz yz x2-y2 xy, ↓ z2 xz yz xy     0.0186                    0.00      Ni |m| 0.00 to 0.96
↑ z2 xz yz x2-y2 xy, ↓ z2 xz x2-y2 xy  0.0188                    0.00      Ni |m| 0.00 to 0.96

Our DFT code, U-ramping in r²SCAN+U, polymorph S10 (some columns)
ramp step   1: up U = 0.0000 eV  F+E_penalty+E_count = -245431.30388313 eV  (n_scf = 38, accepted)
ramp step   2: up U = 0.2500 eV  F+E_penalty+E_count = -245428.42252268 eV  (n_scf = 23, accepted)
ramp step   3: up U = 0.5000 eV  F+E_penalty+E_count = -245425.55861866 eV  (n_scf = 23, accepted)
ramp step   4: up U = 1.0000 eV  F+E_penalty+E_count = -245419.88305715 eV  (n_scf = 26, accepted)
ramp step   5: up U = 1.5000 eV  F+E_penalty+E_count = -245414.27687581 eV  (n_scf = 24, accepted)
ramp step   6: up U = 2.2500 eV  F+E_penalty+E_count = -245405.99701425 eV  (n_scf = 28, accepted)
ramp step   7: up U = 3.0000 eV  F+E_penalty+E_count = -245397.87175670 eV  (n_scf = 23, accepted)
ramp step   8: up U = 3.7500 eV  F+E_penalty+E_count = -245389.90041111 eV  (n_scf = 22, accepted)
ramp step   9: up U = 4.5000 eV  F+E_penalty+E_count = -245382.08215778 eV  (n_scf = 21, accepted)
ramp step  10: up U = 5.2500 eV  F+E_penalty+E_count = -245374.41549406 eV  (n_scf = 21, accepted)
ramp step  11: up U = 6.0000 eV  F+E_penalty+E_count = -245366.89836626 eV  (n_scf = 20, accepted)
ramp step  12: up U = 6.7500 eV  F+E_penalty+E_count = -245359.52888582 eV  (n_scf = 20, accepted)
ramp step  13: up U = 7.5000 eV  F+E_penalty+E_count = -245352.30548228 eV  (n_scf = 20, accepted)
ramp step  14: up U = 8.2500 eV  F+E_penalty+E_count = -245345.22671737 eV  (n_scf = 21, accepted)
(the later steps, up to the full U, are left out; the next table has where the ramp ended)

The routes to the ground state at that U, polymorph S10. Each is named for its start, which the run is free to leave. The fillings tried have the nominal charge's count of electrons, or one within an electron of it. Where none of them beat the state that the search began with, an element's lowest filling is that state's
route                          E (eV)         gap (eV)  moments (μB)
lowest of all                  -245330.30849  0.0       Ni |m| 0.00 to 0.97
each element's lowest filling  -245330.29227  0.0       Ni |m| 0.00 to 0.97
Our code's search              -245326.5071   0.0       Ni |m| 0.00 to 0.11
U-ramping                      -245326.5071   0.0       Ni |m| 0.00 to 0.11

Unlike fillings after relaxation of the cell and atoms in r²SCAN+U+D4, polymorph S10. The spin orders are calculated on filling 2
state      atoms  volume (Å³ an atom)  space group  E (eV)         gap (eV)  moments (μB)
filling 1  64     16.341               P1           -245345.53532  0.0       Ni |m| 0.00 to 0.99
filling 2  64     18.03                P1           -245353.24236  0.0       Ni |m| 0.95 to 0.99
filling 3  64     16.339               P1           -245345.53482  0.0       Ni |m| 0.00 to 0.99

The same in HSE06+D4, polymorph S10
state      E (eV)         gap (eV)  moments (μB)
filling 2  -245025.46196  0.0       Ni |m| 0.04 to 1.00
filling 1  -245040.21036  0.0       Ni |m| 0.00 to 0.89

The primitive cell to which the supercells and wavevectors below refer, and its spins, polymorph S10
a =   6.1423   0.0921   0.0958  (Å; length 6.144)
b =  -1.2890   6.1868   0.2626  (Å; length 6.325)
c =  -1.7577  -0.2132  30.2342  (Å; length 30.286)
element  fractional position   moment (μB)
Ni       0.4307 0.6927 0.6305  +0.94
Ni       0.1182 0.9245 0.3780  +0.98
Ni       0.4774 0.8719 0.7172  +0.97
Ni       0.1447 0.0525 0.7006  +0.96
Ni       0.9915 0.5621 0.4169  +0.97
Ni       0.5707 0.0503 0.5843  +0.97
Ni       0.2719 0.6148 0.2215  +0.99
Ni       0.1852 0.8668 0.7780  +0.96
Ni       0.1635 0.7945 0.2890  +0.96
Ni       0.4186 0.5398 0.3080  +0.96
Ni       0.5223 0.3454 0.1259  +0.98
Ni       0.8832 0.4614 0.1788  +0.97
Ni       0.9741 0.2313 0.6316  +0.96
Ni       0.6095 0.4187 0.3785  +0.98
Ni       0.8143 0.2165 0.7135  +0.97
Ni       0.6375 0.5455 0.6968  +0.95
Ni       0.4946 0.0625 0.4202  +0.97
Ni       0.0708 0.5589 0.5814  +0.97
Ni       0.7693 0.0995 0.2222  +0.98
Ni       0.8214 0.4858 0.7761  +0.95
Ni       0.6648 0.2938 0.2885  +0.96
Ni       0.9185 0.0410 0.3088  +0.96
Ni       0.1521 0.5464 0.8344  +0.98
Ni       0.3863 0.9691 0.1755  +0.98

Collinear spin orders in r²SCAN+U, polymorph S10: the lowest 14 of 29, each against parallel spins in its own supercell (rows of the matrix on the primitive cell)
supercell    spins                     above parallel (meV a primitive cell)  gap (eV)
100/010/001  dudduuuduuuududdududuudu  13.481                                 0.00
100/010/001  duddududuuuududdududuudu  15.696                                 0.00
100/010/001  duddududuudududdududuudu  19.972                                 0.00
100/010/001  duddududuuuududduuuduudu  25.074                                 0.00
100/010/001  uduudddddddduuuuuuuuuudu  34.429                                 0.00
100/010/001  duddudududdududduuuduudu  34.438                                 0.00
100/010/001  dddddudududddduddudddudu  50.458                                 0.00
100/010/001  uduuduuuududuuuudduududu  53.493                                 0.00
100/010/001  dduuududuuuduudddudddddu  73.544                                 0.00
100/010/001  ddduddduuduududduduudddu  74.656                                 0.00
100/010/001  uudududddddduduuuudddudd  78.327                                 0.00
100/010/001  uuuddddddudddudududududd  81.484                                 0.00
100/010/001  uuuuuduudduuuduuuddddddd  81.738                                 0.00
100/010/001  uudddduddudduududuuduuuu  81.900                                 0.00

The order that is called the lowest from here on, polymorph S10
uuuuuuuuuuuuuuuuuuuuuuuu in 100/010/001

Orders of polymorph S10 that are left out of that ranking and of the fit
supercell    spins                     above parallel (meV a primitive cell)  why
100/010/001  uuddddddudddduddduduudud  49.714                                 A shell's filling changed, in it or in its cell's parallel start.
100/010/001  duduuduuudduuudududududd  30.663                                 A shell's filling changed, in it or in its cell's parallel start.
100/010/001  ddududududdduduududuuudu  9.852                                  A shell's filling changed, in it or in its cell's parallel start.
100/010/001  udddduduuuududddduuududu  45.048                                 A shell's filling changed, in it or in its cell's parallel start.
100/010/001  uuduuududududuudduuuduuu  39.227                                 A shell's filling changed, in it or in its cell's parallel start.
100/010/001  udduuddduuddddudduuudddu  40.137                                 A shell's filling changed, in it or in its cell's parallel start.
100/010/001  uuudduddududdddduduudduu  57.826                                 A shell's filling changed, in it or in its cell's parallel start.
100/010/001  uudddddudduddudduuuudddd  38.901                                 A shell's filling changed, in it or in its cell's parallel start.

Heisenberg fit, E = −Σ J s·s′ over pairs of unit spins within 9.75 Å, polymorph S10: 29 orders, rms energy 83.400 meV, rms miss of an order that is left out 17.950 meV
pair   distance (Å)  pairs a cell  J (meV)         error (meV)
Ni–Ni  2.47–2.65     29            1.409           0.452
Ni–Ni  2.69–2.88     9             0.330           0.788
Ni–Ni  2.89–2.96     4             0.699           1.067
Ni–Ni  3.65–3.83     6             1.407           0.887
Ni–Ni  3.85–4.05     23            -0.058          0.379
Ni–Ni  4.05–4.24     9             0.171           0.649
Ni–Ni  4.29–4.48     22            1.216           0.407
Ni–Ni  4.49–4.68     33            -0.092          0.398
Ni–Ni  4.69–4.88     41            -0.375          0.337
Ni–Ni  4.91–5.10     24            -0.090          0.341
Ni–Ni  5.12–5.32     18            not determined
Ni–Ni  5.32–5.51     12            not determined
Ni–Ni  5.59–5.76     10            not determined
Ni–Ni  5.79–5.98     11            not determined
Ni–Ni  6.01–6.20     39            not determined
Ni–Ni  6.21–6.40     73            not determined
Ni–Ni  6.41–6.61     34            not determined
Ni–Ni  6.63–6.83     30            not determined
Ni–Ni  6.84–7.03     30            not determined
Ni–Ni  7.06–7.26     24            not determined
Ni–Ni  7.26–7.45     28            not determined
Ni–Ni  7.47–7.66     33            not determined
Ni–Ni  7.67–7.86     25            not determined
Ni–Ni  7.88–8.07     52            not determined
Ni–Ni  8.08–8.28     43            not determined
Ni–Ni  8.29–8.49     52            not determined
Ni–Ni  8.49–8.69     45            not determined
Ni–Ni  8.69–8.88     68            not determined
Ni–Ni  8.89–9.08     63            not determined
Ni–Ni  9.09–9.29     74            not determined
Ni–Ni  9.30–9.49     38            not determined
Ni–Ni  9.50–9.70     58            not determined
Ni–Ni  9.70–9.74     9             not determined




Classical Monte Carlo on the fitted couplings, without anisotropy, polymorph S10. Those that aren't determined keep the damped fit's own values. The order parameter m is the root of the spins' share in their strongest wavevector, and the other columns are the largest cell's. χ is from the net moment's mean square with nothing subtracted, so in a cell with a net moment it grows with the cell
T (K)  m, 768 spins  m, 1728 spins  m, 3840 spins  C (k_B a spin)  χ (μB/T a spin)  net moment / saturation  wavevector
2.79   0.879         0.832          0.752          1.07            93               0.566                    0 0 0.5
3.71   0.837         0.705          0.892          1.13            173              0.891                    0 0 0
4.92   0.851         0.870          0.777          1.01            98.3             0.774                    0 0 0
6.08   0.765         0.697          0.681          0.87            44.6             0.576                    0 0 0.5
8.07   0.715         0.736          0.668          1.09            26.7             0.505                    0 0 0.5
10     0.713         0.763          0.651          0.97            30.9             0.612                    0 0 0
13.2   0.645         0.610          0.601          1.28            16.9             0.511                    0 0 0
17.6   0.505         0.466          0.464          1.32            7.31             0.386                    0 0 0
21.7   0.382         0.322          0.275          1.47            1.13             0.165                    0 0 0.5
28.9   0.281         0.200          0.144          0.53            0.0585           0.042                    0.1 0 0.5
38.3   0.276         0.191          0.131          0.24            0.0162           0.026                    0.1 0.875 0

Peaks in that Monte Carlo, polymorph S10
spins  peak of m's variance (K)  maximum of smoothed C (K)  its height (k_B a spin)
768    7.21                      18.9                       1.67
1728   2.25                      20.2                       1.51
3840   9.19                      20                         1.48
peak of m's variance for 8 sets of couplings drawn from the fit's errors, each cooled through half as many temperatures, 768 spins (K): 3.55, 3.96, 1.57, 4.56, 3.09, 3.36, 4.98, 4.97
their standard deviation (K): 1.14
m at the lowest temperature (1.28 K), from the smallest cell to the largest: 0.936, 0.759, 0.895
the largest cell's strongest wavevector at the 30 temperatures below the peak: 0 0 0 at 24; 0 0 0.5 at 6
its highest m there: 0.960
m stays large well above the peak of its variance, so that peak may lie below the temperature at which the order is lost
changes of that wavevector where m > 0.7: 2.6–2.79 K, [0.0, 0.0, 0.0] to [0.0, 0.0, 0.5]; 2.79–3.0 K, [0.0, 0.0, 0.5] to [0.0, 0.0, 0.0]; 4.92–5.0 K, [0.0, 0.0, 0.0] to [0.0, 0.0, 0.5]; 5.28–5.67 K, [0.0, 0.0, 0.5] to [0.0, 0.0, 0.0]

The lowest order after its own relaxation in r²SCAN+U+D4, polymorph S10
state         atoms  volume (Å³ an atom)  space group  E (eV)         gap (eV)  moments (μB)
lowest order  64     18.03                P1           -245353.24236  0.0       Ni |m| 0.95 to 0.99

On the structure relaxed in HSE06+D4, polymorph S10 (64 atoms, P1, 14.787 Å³ an atom). The gaps are between the points of a coarse k-mesh, and so are upper limits
method and order        E (eV)         gap (eV)  net moment (μB)  moments (μB)
HSE06+D4, lowest order  -245050.15716  0.0       0.5              Ni |m| 0.00 to 0.08
runs in which some moments turned over or changed size, to under a third, and which so ended in another state than they started in: that relaxation

Our DFT code, HSE06+D4, polymorph S10: the lowest order once more, with slower mixing, since none of the final hybrid runs ended in it. It is on the structure that r²SCAN+U+D4 relaxed, at 500 eV and on a 2×2×1 k-mesh
Crystal: 64 atoms, lattice volume = 1153.894 Å³
Magnetization: 15.0000 μB (375.5000 up, 360.5000 down)
Absolute magnetization: 18.8294 μB (∫|ρ↑−ρ↓|, with the PAW one-centre terms)
E sigma→0 (E₀):  -245025.453971 eV
gap on that mesh (eV): 0.000
element  moment in r²SCAN+U (μB)  in HSE06 (μB)
Ni       +0.94                    +0.43
Ni       +0.98                    +0.37
Ni       +0.97                    +1.00
Ni       +0.96                    +0.06
Ni       +0.97                    +0.93
Ni       +0.97                    +0.95
Ni       +0.99                    +0.78
Ni       +0.96                    +0.83
Ni       +0.96                    +0.80
Ni       +0.96                    +0.22
Ni       +0.98                    +0.90
Ni       +0.97                    +0.31
Ni       +0.96                    +0.40
Ni       +0.98                    +0.44
Ni       +0.97                    +0.99
Ni       +0.95                    +0.05
Ni       +0.97                    +0.94
Ni       +0.97                    +0.94
Ni       +0.98                    +0.78
Ni       +0.95                    +0.81
Ni       +0.96                    +0.79
Ni       +0.96                    +0.17
Ni       +0.98                    +0.77
Ni       +0.98                    +0.39
runs in which some moments turned over or changed size, to under a third, and which so ended in another state than they started in: this one

Starting structure, polymorph S21, from a relaxation in r²SCAN+rVV10 that didn't meet its tolerances
atoms  volume (Å³ an atom)
64     15.095

Our DFT code, linear response in r²SCAN+U, polymorph S21, in a first state, with U in = Ni 4.0 eV, cell repeated 1×1×1
Crystal: 64 atoms, lattice volume = 966.076 Å³
Ni (atom 24 and its equivalents): n₀ = 9.0122, χ₀ = -0.3043 eV⁻¹, χ = -0.0711 eV⁻¹, U = 10.776 eV
Ni (atom 25 and its equivalents): n₀ = 9.0123, χ₀ = -0.2975 eV⁻¹, χ = -0.0709 eV⁻¹, U = 10.727 eV
Ni (atom 26 and its equivalents): n₀ = 9.0153, χ₀ = -0.2966 eV⁻¹, χ = -0.0713 eV⁻¹, U = 10.656 eV
Ni (atom 27 and its equivalents): n₀ = 8.9996, χ₀ = -0.3416 eV⁻¹, χ = -0.0755 eV⁻¹, U = 10.323 eV
Ni (atom 28 and its equivalents): n₀ = 9.0546, χ₀ = -0.3030 eV⁻¹, χ = -0.0725 eV⁻¹, U = 10.483 eV
Ni (atom 29 and its equivalents): n₀ = 9.0558, χ₀ = -0.3063 eV⁻¹, χ = -0.0726 eV⁻¹, U = 10.514 eV
Ni (atom 30 and its equivalents): n₀ = 9.0139, χ₀ = -0.3018 eV⁻¹, χ = -0.0713 eV⁻¹, U = 10.716 eV
Ni (atom 31 and its equivalents): n₀ = 9.0361, χ₀ = -0.3519 eV⁻¹, χ = -0.0767 eV⁻¹, U = 10.203 eV
(the other sites' lines are left out, though they count in each element's mean)

Our DFT code, linear response in r²SCAN+U, polymorph S21, in the lowest state of the search below, with U in = Ni 10.53 eV, cell repeated 1×1×1
Crystal: 64 atoms, lattice volume = 966.076 Å³
Ni (atom 24 and its equivalents): n₀ = 9.2030, χ₀ = -0.1903 eV⁻¹, χ = -0.0567 eV⁻¹, U = 12.372 eV
Ni (atom 25 and its equivalents): n₀ = 9.2021, χ₀ = -0.2016 eV⁻¹, χ = -0.0574 eV⁻¹, U = 12.486 eV
Ni (atom 26 and its equivalents): n₀ = 9.1813, χ₀ = -0.1838 eV⁻¹, χ = -0.0573 eV⁻¹, U = 12.017 eV
Ni (atom 27 and its equivalents): n₀ = 8.7063, χ₀ = -0.0777 eV⁻¹, χ = -0.0387 eV⁻¹, U = 12.961 eV
Ni (atom 28 and its equivalents): n₀ = 8.7401, χ₀ = -0.0700 eV⁻¹, χ = -0.0362 eV⁻¹, U = 13.368 eV
Ni (atom 29 and its equivalents): n₀ = 8.7422, χ₀ = -0.0694 eV⁻¹, χ = -0.0359 eV⁻¹, U = 13.434 eV
Ni (atom 30 and its equivalents): n₀ = 9.2023, χ₀ = -0.1957 eV⁻¹, χ = -0.0571 eV⁻¹, U = 12.432 eV
Ni (atom 31 and its equivalents): n₀ = 9.2341, χ₀ = -0.1899 eV⁻¹, χ = -0.0576 eV⁻¹, U = 12.095 eV
(the other sites' lines are left out, though they count in each element's mean)



Occupation-matrix control in r²SCAN+U, polymorph S21, Ni with 8 electrons on sixteen of the cell's many Ni ions, over which the whole cell's energy is shared, while the others start as they last ended: 11 of 12 starts converged (the shell has 10 high-spin fillings), and the lowest 10 are listed
start                               above lowest (eV an ion)  gap (eV)  moments (μB)
↑ z2 xz yz x2-y2 xy, ↓ yz x2-y2 xy  0.0000                    0.00      Ni |m| 0.00 to 0.97
↑ z2 xz yz x2-y2 xy, ↓ z2 x2-y2 xy  0.0467                    0.00      Ni |m| 0.00 to 0.95
↑ z2 yz x2-y2 xy, ↓ z2 yz x2-y2 xy  0.0494                    0.00      Ni |m| 0.00 to 0.96
↑ z2 xz yz x2-y2 xy, ↓ z2 yz x2-y2  0.0655                    0.00      Ni |m| 0.00 to 0.95
↑ z2 xz yz x2-y2 xy, ↓ z2 xz x2-y2  0.0655                    0.00      Ni |m| 0.00 to 0.95
↑ z2 xz yz x2-y2 xy, ↓ z2 xz xy     0.0953                    0.00      Si |m| 0.00 to 0.14 Ni |m| 0.03 to 0.95
↑ z2 xz yz x2-y2, ↓ z2 xz yz x2-y2  0.0993                    0.00      Ni |m| 0.00 to 0.95
↑ z2 xz yz x2-y2 xy, ↓ xz yz x2-y2  0.1106                    0.00      Si |m| 0.00 to 0.14 Ni |m| 0.77 to 0.94
↑ z2 xz yz x2-y2 xy, ↓ z2 xz yz     0.1120                    0.00      Si |m| 0.00 to 0.14 Ni |m| 0.76 to 0.94
↑ z2 xz yz x2-y2 xy, ↓ z2 yz xy     0.1123                    0.00      Si |m| 0.00 to 0.15 Ni |m| 0.75 to 0.93

Occupation-matrix control in r²SCAN+U, polymorph S21, Ni with 9 electrons on eight of the cell's many Ni ions, over which the whole cell's energy is shared, while the others start as they last ended: 5 of 5 starts converged, and the lowest 5 end within 1 meV an ion of each other
above lowest (eV an ion)  gap (eV)  moments (μB)
0.0000                    0.00      Ni |m| 0.00 to 0.95

Our DFT code, U-ramping in r²SCAN+U, polymorph S21 (some columns)
ramp step   1: up U = 0.0000 eV  F+E_penalty+E_count = -245431.97874777 eV  (n_scf = 35, accepted)
ramp step   2: up U = 0.2500 eV  F+E_penalty+E_count = -245429.11347452 eV  (n_scf = 18, accepted)
ramp step   3: up U = 0.5000 eV  F+E_penalty+E_count = -245426.26537955 eV  (n_scf = 17, accepted)
ramp step   4: up U = 1.0000 eV  F+E_penalty+E_count = -245420.62061045 eV  (n_scf = 19, accepted)
ramp step   5: up U = 1.5000 eV  F+E_penalty+E_count = -245415.04419789 eV  (n_scf = 19, accepted)
ramp step   6: up U = 2.2500 eV  F+E_penalty+E_count = -245406.80716095 eV  (n_scf = 20, accepted)
ramp step   7: up U = 3.0000 eV  F+E_penalty+E_count = -245398.72233732 eV  (n_scf = 24, accepted)
ramp step   8: up U = 3.7500 eV  F+E_penalty+E_count = -245390.78864340 eV  (n_scf = 25, accepted)
ramp step   9: up U = 4.5000 eV  F+E_penalty+E_count = -245383.00492048 eV  (n_scf = 24, accepted)
ramp step  10: up U = 5.2500 eV  F+E_penalty+E_count = -245375.36995661 eV  (n_scf = 23, accepted)
ramp step  11: up U = 6.0000 eV  F+E_penalty+E_count = -245367.88249413 eV  (n_scf = 23, accepted)
ramp step  12: up U = 6.7500 eV  F+E_penalty+E_count = -245360.54122510 eV  (n_scf = 23, accepted)
ramp step  13: up U = 7.5000 eV  F+E_penalty+E_count = -245353.34478772 eV  (n_scf = 23, accepted)
ramp step  14: up U = 8.2500 eV  F+E_penalty+E_count = -245346.29176727 eV  (n_scf = 23, accepted)
(the later steps, up to the full U, are left out; the next table has where the ramp ended)

The routes to the ground state at that U, polymorph S21. Each is named for its start, which the run is free to leave. The fillings tried have the nominal charge's count of electrons, or one within an electron of it. Where none of them beat the state that the search began with, an element's lowest filling is that state's
route                          E (eV)         gap (eV)  moments (μB)
lowest of all                  -245328.95675  0.0       Ni |m| 0.00 to 0.97
each element's lowest filling  -245328.94855  0.0       Ni |m| 0.00 to 0.97
Our code's search              -245325.70853  0.0       Ni |m| 0.00 to 0.00
U-ramping                      -245325.70853  0.0       Ni |m| 0.00 to 0.00

Unlike fillings after relaxation of the cell and atoms in r²SCAN+U+D4, polymorph S21. The spin orders are calculated on filling 1
state      atoms  volume (Å³ an atom)  space group  E (eV)         gap (eV)  moments (μB)
filling 1  64     16.407               P1           -245343.27773  0.0       Ni |m| 0.00 to 0.99
filling 2  64     16.167               P1           -245342.84762  0.0       Ni |m| 0.00 to 0.98

The same in HSE06+D4, polymorph S21
state      E (eV)         gap (eV)  moments (μB)
filling 1  -245042.49474  0.0       Ni |m| 0.00 to 0.91
filling 2  -245043.06623  0.0       Ni |m| 0.00 to 0.89

The primitive cell to which the supercells and wavevectors below refer, and its spins, polymorph S21
a =   3.8075   0.0006  -0.1057  (Å; length 3.809)
b =   0.0054   4.7585   0.1371  (Å; length 4.760)
c =   0.1436   2.8464  58.0356  (Å; length 58.106)
element  fractional position   moment (μB)
Ni       0.7124 0.2827 0.3600  +0.96
Ni       0.1569 0.8660 0.2192  +0.98
Ni       0.1923 0.8246 0.2982  +0.98
Ni       0.6166 0.4145 0.1592  +0.97
Ni       0.2371 0.7655 0.4147  +0.98
Ni       0.1146 0.9736 0.1002  +0.98
Ni       0.4140 0.5259 0.8414  +0.96
Ni       0.8635 0.0807 0.6995  +0.98
Ni       0.9027 0.0627 0.7793  +0.98
Ni       0.3223 0.6318 0.6410  +0.97
Ni       0.9469 0.9996 0.9004  +0.98
Ni       0.8081 0.1877 0.5823  +0.97


The order that is called the lowest from here on, polymorph S21
uduuuuuuduuu in 100/010/001
By total energy a primitive cell, a run in another supercell lies below it, because the two supercells' parallel starts differ by more than its lead over that run. That can come from their k-meshes, or from a parallel start trapped in a higher state, which would flatter its supercell's orders, so this order may not be the lowest.





Classical Monte Carlo on the fitted couplings, without anisotropy, polymorph S21. Those that aren't determined keep the damped fit's own values. The order parameter m is the root of the spins' share in their strongest wavevector, and the other columns are the largest cell's. χ is from the net moment's mean square with nothing subtracted, so in a cell with a net moment it grows with the cell
T (K)  m, 1152 spins  m, 2880 spins  m, 6048 spins  C (k_B a spin)  χ (μB/T a spin)  net moment / saturation  wavevector
0.765  0.752          0.851          0.954          1.04            16.5             0.090                    0 0 0.5
1.01   0.831          0.708          0.935          0.82            13.4             0.100                    0 0 0.5
1.35   0.813          0.726          0.802          1.11            140              0.383                    0 0 0.5
1.79   0.757          0.826          0.705          1.12            160              0.471                    0 0 0.5
2.21   0.704          0.724          0.683          1.08            54.8             0.305                    0 0 0
2.93   0.725          0.737          0.785          1.03            44               0.309                    0 0 0.5
3.89   0.750          0.664          0.712          0.96            26.5             0.267                    0 0 0.5
5      0.664          0.630          0.608          1.22            55.5             0.460                    0 0 0
6.39   0.599          0.564          0.557          1.41            9.42             0.198                    0 0 0.5
8.48   0.483          0.429          0.467          1.84            2.05             0.106                    0 0 0.5
10.5   0.312          0.226          0.172          1.06            0.873            0.078                    0 0 0.5
13.9   0.209          0.145          0.106          0.36            0.0886           0.029                    0 0.071 0
18.5   0.190          0.126          0.091          0.14            0.0357           0.021                    0 0.071 0.5

Peaks in that Monte Carlo, polymorph S21
spins  peak of m's variance (K)  maximum of smoothed C (K)  its height (k_B a spin)
1152   1.18                      9.1                        1.74
2880   1.76                      9.1                        1.69
6048   2.54                      8.48                       1.77
peak of m's variance for 8 sets of couplings drawn from the fit's errors, each cooled through half as many temperatures, 1152 spins (K): 3.21, 2.32, 1.71, 3.44, 4.24, 3.14, 2.25, 2.83
their standard deviation (K): 0.79
m at the lowest temperature (0.351 K), from the smallest cell to the largest: 0.799, 0.787, 0.853
the largest cell's strongest wavevector at the 29 temperatures below the peak: 0 0 0.5 at 26; 0 0 0 at 3
its highest m there: 0.954
m stays large well above the peak of its variance, so that peak may lie below the temperature at which the order is lost
changes of that wavevector where m > 0.7: 1.92–2.0 K, [0.0, 0.0, 0.5] to [0.0, 0.0, 0.0]; 2.06–2.37 K, [0.0, 0.0, 0.0] to [0.0, 0.0, 0.5]

The lowest order after its own relaxation in r²SCAN+U+D4, polymorph S21
state         atoms  volume (Å³ an atom)  space group  E (eV)         gap (eV)  moments (μB)
lowest order  64     16.418               P1           -245343.27923  0.0       Ni |m| 0.00 to 0.98


Our DFT code, the lowest of the runs with spin–orbit coupling, polymorph S21. Fully relativistic potentials give this energy a zero of its own.
  R²SCAN+U gives a shell that isn't half full too little orbital moment, in an f shell by several times, so its orbital and total
  moments here are unreliable
Magnetization: |M| = 0.9754 μB,  M = (+0.7274, -0.1973, -0.6191) μB
E sigma→0 (E₀):  -245125.614337 eV
--- Hubbard shell moments (per corrected site; Tr N in electrons; μ in μ_B) ---
  shell 0 (Ni): Tr N=9.1926  μ_S=(+0.0000, +0.0000, -0.0000)  μ_L=(+0.0000, +0.0001, +0.0001)  μ=(+0.0000, +0.0001, +0.0001)
  shell 1 (Ni): Tr N=9.1863  μ_S=(+0.0117, -0.0031, -0.0100)  μ_L=(+0.0010, -0.0003, -0.0000)  μ=(+0.0127, -0.0034, -0.0100)
  shell 2 (Ni): Tr N=9.1718  μ_S=(+0.0027, -0.0007, -0.0023)  μ_L=(+0.0002, -0.0000, +0.0000)  μ=(+0.0029, -0.0008, -0.0023)
  shell 3 (Ni): Tr N=9.1906  μ_S=(+0.0086, -0.0022, -0.0075)  μ_L=(+0.0009, -0.0000, -0.0006)  μ=(+0.0094, -0.0023, -0.0081)
  shell 4 (Ni): Tr N=9.2606  μ_S=(+0.0283, -0.0078, -0.0244)  μ_L=(+0.0017, -0.0006, -0.0027)  μ=(+0.0300, -0.0084, -0.0271)
  (the other shells' lines are left out)



On the structure relaxed in HSE06+D4, polymorph S21 (64 atoms, P1, 14.864 Å³ an atom). The gaps are between the points of a coarse k-mesh, and so are upper limits
method and order        E (eV)         gap (eV)  net moment (μB)  moments (μB)
HSE06+D4, lowest order  -245049.08289  0.0       1.11             Ni |m| 0.00 to 0.24
runs in which some moments turned over or changed size, to under a third, and which so ended in another state than they started in: that relaxation

Our DFT code, HSE06+D4, polymorph S21: the lowest order once more, with slower mixing, since none of the final hybrid runs ended in it. It is on the structure that r²SCAN+U+D4 relaxed, at 500 eV and on a 3×3×1 k-mesh
Crystal: 64 atoms, lattice volume = 1050.764 Å³
Magnetization: 2.2222 μB (369.1111 up, 366.8889 down)
Absolute magnetization: 5.8480 μB (∫|ρ↑−ρ↓|, with the PAW one-centre terms)
E sigma→0 (E₀):  -245042.351589 eV
gap on that mesh (eV): 0.000
element  moment in r²SCAN+U (μB)  in HSE06 (μB)
Ni       +0.96                    +0.39
Ni       -0.97                    +0.05
Ni       +0.98                    +0.84
Ni       +0.97                    +0.01
Ni       +0.98                    +0.11
Ni       +0.98                    -0.06
Ni       +0.96                    -0.01
Ni       +0.97                    +0.06
Ni       -0.98                    -0.87
Ni       +0.97                    +0.09
Ni       +0.98                    +0.02
Ni       +0.97                    +0.20
runs in which some moments turned over or changed size, to under a third, and which so ended in another state than they started in: this one
